# A search for the full decomposition for F1-1: CsAlSnAs2

Its self-consistent runs, the preliminary ones and those for corrections included. Energies and band edges depend on the cutoff and k-points, and different programs and functionals share no zero
| Program | Functional | Cutoff (eV) | Cell | Å³/atom | k-points | Energy (eV) | Pressure (GPa) | Largest force (eV/Å) |
| --- | --- | --- | --- | --- | --- | --- | --- | --- |
| VASP | r2scan+rvv10 (spin) | 500 | Al1As1 | 22.910 | 10 | −22.15763 |  | 0.0000 |
| VASP | r2scan+rvv10 | 600 | Al1As1 | 22.750 | 8 | −22.08535 | −0.027 | 0.0000 |
| VASP | r2scan+rvv10 | 600 | Al1As1 | 22.750 | 22 | −22.18988 | −0.251 | 0.0000 |
| VASP | r2scan+rvv10 (spin) | 500 | As4Sn4Cs4 | 37.895 | 6 | −265.41769 |  | 0.2539 |
| VASP | r2scan+rvv10 | 600 | As4Sn4Cs4 | 35.851 | 6 | −265.56772 | −0.039 | 0.0321 |
| VASP | r2scan+rvv10 | 600 | As4Sn4Cs4 | 35.851 | 16 | −265.57899 | −0.061 | 0.0299 |
| VASP | r2scan+rvv10 (spin) | 500 | Cs8Sn46 | 35.965 | 2 | −1338.89454 |  | 0.0793 |
| VASP | r2scan+rvv10 | 600 | Cs8Sn46 | 36.167 | 2 | −1339.04962 | 0.010 | 0.0070 |
| VASP | r2scan+rvv10 | 600 | Cs8Sn46 | 36.167 | 6 | −1339.31335 | 0.055 | 0.0520 |
| VASP | r2scan+rvv10 (spin) | 500 | Cs6Al4As6 | 32.156 | 6 | −282.02055 |  | 0.0911 |
| VASP | r2scan+rvv10 | 600 | Cs6Al4As6 | 31.207 | 4 | −282.06254 | 0.093 | 0.0144 |
| VASP | r2scan+rvv10 | 600 | Cs6Al4As6 | 31.207 | 18 | −282.06883 | 0.071 | 0.0161 |
| VASP | r2scan+rvv10 (spin) | 500 | Cs4Sn12As12 | 33.159 | 5 | −577.83466 |  | 0.1219 |
| VASP | r2scan+rvv10 | 600 | Cs4Sn12As12 | 31.287 | 4 | −578.16657 | 0.019 | 0.0163 |
| VASP | r2scan+rvv10 | 600 | Cs4Sn12As12 | 31.287 | 9 | −578.07374 | 0.020 | 0.0854 |
| VASP | r2scan+rvv10 (spin) | 500 | Cs16Sn16 | 47.197 | 3 | −822.99110 |  | 0.0318 |
| VASP | r2scan+rvv10 | 600 | Cs16Sn16 | 45.235 | 3 | −823.13722 | 0.026 | 0.0081 |
| VASP | r2scan+rvv10 | 600 | Cs16Sn16 | 45.235 | 5 | −823.16520 | 0.009 | 0.0123 |
